# A comparison of magnetic orders under pressure for S267: BaEuZnBr6

Its self-consistent runs, the preliminary ones and those for corrections included. Energies and band edges depend on the cutoff and k-points, and different programs and functionals share no zero. A gap that is reported also takes in k-points off these meshes
| Program | Functional | Cutoff (eV) | Cell | Å³/atom | k-points | Energy (eV) | Band edges on its mesh (eV) | Pressure (GPa) | Largest force (eV/Å) |
| --- | --- | --- | --- | --- | --- | --- | --- | --- | --- |
| Our DFT code | r2scan+rvv10 (spin) | 500 | Ba2Eu2Zn2Br12 | 32.794 | 38 | −69661.84058 | 6.1210 7.2703 | −0.028 | 0.0023 |
| Our DFT code | r2scan+rvv10 (spin) | 500 | Ba2Eu2Zn2Br12 | 33.123 | 38 | −69661.83241 | 6.0020 7.1598 | −0.275 | 0.0010 |
| Our DFT code | r2scan+rvv10 (spin) | 500 | Ba2Eu2Zn2Br12 | 33.123 | 38 | −69661.83302 | 6.0076 7.1610 | −0.270 | 0.0009 |
| Our DFT code | r2scan+rvv10 (spin) | 500 | Ba2Eu2Zn2Br12 | 33.123 | 38 | −69661.83321 | 6.0080 7.1394 | −0.253 | 0.0012 |
| Our DFT code | r2scan+rvv10 (spin) | 500 | Ba2Eu2Zn2Br12 | 32.794 | 38 | −69661.83724 | 6.1223 7.2673 | −0.021 | 0.0012 |
| Our DFT code | r2scan+rvv10 (spin) | 500 | Ba2Eu2Zn2Br12 | 32.794 | 38 | −69661.83710 | 6.1272 7.2671 | −0.045 | 0.0023 |
| Our DFT code | r2scan+rvv10 (spin) | 500 | Ba2Eu2Zn2Br12 | 32.794 | 38 | −69661.83562 | 6.1172 7.2592 | −0.050 | 0.0013 |
| Our DFT code | r2scan+rvv10 (spin) | 500 | Ba2Eu2Zn2Br12 | 32.144 | 38 | −69661.82469 | 6.3532 7.5080 | 0.475 | 0.0019 |
| Our DFT code | r2scan+rvv10 (spin) | 500 | Ba2Eu2Zn2Br12 | 33.456 | 38 | −69661.82145 | 5.8922 7.0375 | −0.477 | 0.0019 |
| Our DFT code | r2scan+rvv10 (spin) | 500 | Ba2Eu2Zn2Br12 | 32.144 | 38 | −69661.82472 | 6.3532 7.5090 | 0.474 | 0.0019 |
| Our DFT code | r2scan+rvv10 (spin) | 500 | Ba2Eu2Zn2Br12 | 33.456 | 38 | −69661.82143 | 5.8915 7.0365 | −0.480 | 0.0025 |
| Our DFT code | r2scan+rvv10 (spin) | 500 | Ba4Eu4Zn4Br24 | 32.144 | 21 | −139323.64945 | 6.3533 7.5090 | 0.474 | 0.0019 |
| Our DFT code | r2scan+rvv10 (spin) | 500 | Ba4Eu4Zn4Br24 | 32.794 | 21 | −139323.68116 | 6.1210 7.2703 | −0.028 | 0.0023 |
| Our DFT code | r2scan+rvv10 (spin) | 500 | Ba4Eu4Zn4Br24 | 33.456 | 21 | −139323.64286 | 5.8914 7.0365 | −0.480 | 0.0025 |
| Our DFT code | r2scan+rvv10 (spin) | 500 | Ba4Eu4Zn4Br24 | 32.144 | 21 | −139323.64940 | 6.3533 7.5538 | 0.474 | 0.0019 |
| Our DFT code | r2scan+rvv10 (spin) | 500 | Ba4Eu4Zn4Br24 | 32.794 | 21 | −139323.68111 | 6.1210 7.3159 | −0.028 | 0.0023 |
| Our DFT code | r2scan+rvv10 (spin) | 500 | Ba4Eu4Zn4Br24 | 33.456 | 21 | −139323.64282 | 5.8914 7.0828 | −0.480 | 0.0025 |
